# More states and competing phases in DFT: K2CrPdO5

DFT here is VASP in r²SCAN+rVV10.

S167, as DFT relaxed it:
P1; a 5.469, b 7.810, c 12.623, α 89.5, β 90.0, γ 90.0
K 0.749 0.565 0.193
K 0.750 0.482 0.663
K 0.250 0.996 0.866
K 0.750 0.993 0.694
K 0.250 0.990 0.326
K 0.750 0.056 0.146
K 0.250 0.739 0.593
K 0.249 0.351 0.091
Cr 0.750 0.286 0.912
Cr 0.250 0.205 0.566
Cr 0.750 0.710 0.421
Cr 0.250 0.791 0.082
Pd 0.250 0.541 0.822
Pd 0.250 0.431 0.344
Pd 0.750 0.234 0.384
Pd 0.750 0.714 0.898
O 0.250 0.002 0.095
O 0.750 0.076 0.913
O 0.249 0.070 0.668
O 0.750 0.858 0.328
O 0.001 0.163 0.496
O 0.749 0.791 0.541
O 0.002 0.730 0.018
O 0.749 0.349 0.035
O 0.000 0.713 0.786
O 0.500 0.713 0.786
O 0.999 0.287 0.276
O 0.500 0.287 0.276
O 0.502 0.591 0.409
O 0.249 0.699 0.199
O 0.500 0.350 0.848
O 0.251 0.400 0.609
O 0.001 0.350 0.849
O 0.500 0.162 0.496
O 0.997 0.591 0.410
O 0.498 0.730 0.018
K has 6 to 10 O at 2.51–3.08 Å; Cr has 4 O at 1.63–1.66 Å; Pd has 4 O at 1.96–2.05 Å.

The relaxation of S167 on the coarser k-mesh, printed by the script:
step   energy/eV  volume/Å³  force/(eV/Å)  pressure/GPa  cycles
   1  -392.69954    546.578        0.2228        -0.976      23
   2  -392.70497    535.705        0.2441        -0.408      16
   3  -392.73169     535.64        0.0721         0.325      15
   4  -392.73729    539.501        0.0799         0.016      15
   5  -392.73802    539.099        0.0161        -0.088      16

VASP's OSZICAR for S167, on the final 4×3×2 k-mesh:
       N       E                     dE             d eps       ncg     rms          rms(c)
DAV:   1    -0.404372495589E+03   -0.40437E+03   -0.16953E+01 10240   0.854E+01    0.284E+01
DAV:   2    -0.432885016116E+03   -0.28513E+02   -0.53218E+01 10120   0.177E+02    0.620E+01
DAV:   3    -0.400266888530E+03    0.32618E+02   -0.44398E+01  9840   0.145E+02    0.190E+01
DAV:   4    -0.395530267487E+03    0.47366E+01   -0.10623E+01 10744   0.349E+01    0.111E+01
DAV:   5    -0.394363450380E+03    0.11668E+01   -0.21432E+00 10728   0.114E+01    0.903E+00
DAV:   6    -0.393325997119E+03    0.10375E+01   -0.12043E+00 10888   0.117E+01    0.538E+00
DAV:   7    -0.393034069115E+03    0.29193E+00   -0.42994E-01 11056   0.526E+00    0.406E+00
DAV:   8    -0.392951642134E+03    0.82427E-01   -0.90430E-02 11040   0.271E+00    0.349E+00
DAV:   9    -0.392783821129E+03    0.16782E+00   -0.91554E-02 10312   0.432E+00    0.186E+00
DAV:  10    -0.392746049251E+03    0.37772E-01   -0.11897E-01 10584   0.372E+00    0.109E+00
DAV:  11    -0.392735648175E+03    0.10401E-01   -0.37919E-02 11144   0.236E+00    0.436E-01
DAV:  12    -0.392736223234E+03   -0.57506E-03   -0.92957E-03 10952   0.787E-01    0.183E-01
DAV:  13    -0.392736753385E+03   -0.53015E-03   -0.10812E-03 10600   0.330E-01    0.198E-01
DAV:  14    -0.392736333694E+03    0.41969E-03   -0.87534E-04 10744   0.492E-01    0.703E-02
DAV:  15    -0.392736351879E+03   -0.18185E-04   -0.32663E-04  9608   0.186E-01    0.490E-02
DAV:  16    -0.392736337507E+03    0.14372E-04   -0.21359E-05  5104   0.101E-01    0.185E-02
DAV:  17    -0.392736339447E+03   -0.19396E-05   -0.14857E-05  4464   0.604E-02
   1 F= -.39273634E+03 E0= -.39273634E+03  d E =-.276342E-39

S98, as DFT relaxed it:
P21; a 7.822, b 5.406, c 14.601, α 90.0, β 104.8, γ 90.0
K 2a 0.671 0.277 0.040
K 2a 0.008 0.336 0.870
K 2a 0.919 0.358 0.568
K 2a 0.559 0.842 0.273
Cr 2a 0.117 0.915 0.723
Cr 2a 0.233 0.341 0.108
Pd 2a 0.485 0.683 0.491
Pd 2a 0.735 0.779 0.666
O 2a 0.744 0.558 0.191
O 2a 0.916 0.039 0.721
O 2a 0.838 0.484 0.378
O 2a 0.720 0.657 0.796
O 2a 0.675 0.738 0.974
O 2a 0.303 0.622 0.134
O 2a 0.982 0.845 0.935
O 2a 0.597 0.474 0.602
O 2a 0.699 0.910 0.535
O 2a 0.134 0.616 0.743
K has 6 or 9 O at 2.54–3.07 Å; Cr has 4 O at 1.63–1.70 Å; Pd has 4 O at 1.99–2.07 Å.

The relaxation of S98 on the coarser k-mesh, printed by the script:
step   energy/eV  volume/Å³  force/(eV/Å)  pressure/GPa  cycles
   1  -392.24348    605.424         0.427        -0.736      30
   2  -392.25219     593.39        0.4392        -0.151      15
   3  -392.29412    596.011        0.0501         0.097      13
   4  -392.29658    596.963        0.0276         0.035      13

VASP's OSZICAR for S98, on the final 4×3×2 k-mesh:
       N       E                     dE             d eps       ncg     rms          rms(c)
DAV:   1     0.833652546325E+04    0.83365E+04   -0.15106E+05 10736   0.201E+03
DAV:   2     0.148560017829E+04   -0.68509E+04   -0.66265E+04 13704   0.111E+03
DAV:   3    -0.208239526774E+03   -0.16938E+04   -0.15888E+04 19320   0.619E+02
DAV:   4    -0.543705869034E+03   -0.33547E+03   -0.31830E+03 19392   0.335E+02
DAV:   5    -0.609237696215E+03   -0.65532E+02   -0.61789E+02 19392   0.148E+02
DAV:   6    -0.627749991739E+03   -0.18512E+02   -0.17226E+02 19392   0.890E+01    0.110E+02
DAV:   7    -0.383796187280E+03    0.24395E+03   -0.45874E+02 17856   0.146E+02    0.540E+01
DAV:   8    -0.392518532975E+03   -0.87223E+01   -0.13463E+02 18816   0.815E+01    0.566E+01
DAV:   9    -0.393514244580E+03   -0.99571E+00   -0.25368E+01 18400   0.443E+01    0.523E+01
DAV:  10    -0.393091901526E+03    0.42234E+00   -0.65192E+00 16784   0.225E+01    0.392E+01
DAV:  11    -0.393673778040E+03   -0.58188E+00   -0.10246E+01 17680   0.277E+01    0.162E+01
DAV:  12    -0.392492549605E+03    0.11812E+01   -0.31691E+00 18592   0.222E+01    0.756E+00
DAV:  13    -0.392306987894E+03    0.18556E+00   -0.73510E-01 18632   0.724E+00    0.473E+00
DAV:  14    -0.392281218526E+03    0.25769E-01   -0.29648E-01 18384   0.379E+00    0.218E+00
DAV:  15    -0.392287727791E+03   -0.65093E-02   -0.56559E-02 16872   0.208E+00    0.129E+00
DAV:  16    -0.392291693562E+03   -0.39658E-02   -0.33482E-02 17488   0.142E+00    0.901E-01
DAV:  17    -0.392293607204E+03   -0.19136E-02   -0.10440E-02 17920   0.714E-01    0.456E-01
DAV:  18    -0.392293730213E+03   -0.12301E-03   -0.47541E-03 19128   0.456E-01    0.173E-01
DAV:  19    -0.392294185116E+03   -0.45490E-03   -0.11668E-03 17736   0.202E-01    0.120E-01
DAV:  20    -0.392294432005E+03   -0.24689E-03   -0.37925E-04 17592   0.112E-01    0.710E-02
DAV:  21    -0.392294446201E+03   -0.14196E-04   -0.11331E-04 13864   0.927E-02    0.462E-02
DAV:  22    -0.392294476397E+03   -0.30196E-04   -0.65639E-05 11304   0.754E-02    0.271E-02
DAV:  23    -0.392294470171E+03    0.62259E-05   -0.19195E-05  7728   0.574E-02
   1 F= -.39229447E+03 E0= -.39229421E+03  d E =-.523280E-03  mag=    -0.0076

S141, as DFT relaxed it:
P1; a 5.570, b 8.392, c 13.081, α 100.3, β 90.0, γ 90.0
K 0.853 0.869 0.012
K 0.900 0.378 0.873
K 0.399 0.641 0.171
K 0.854 0.799 0.711
K 0.896 0.183 0.579
K 0.353 0.151 0.031
K 0.353 0.221 0.332
K 0.396 0.836 0.465
Cr 0.422 0.091 0.749
Cr 0.921 0.928 0.296
Cr 0.835 0.372 0.126
Cr 0.336 0.647 0.918
Pd 0.179 0.510 0.528
Pd 0.679 0.509 0.516
Pd 0.472 0.471 0.699
Pd 0.971 0.549 0.345
O 0.025 0.013 0.202
O 0.527 0.007 0.842
O 0.511 0.285 0.774
O 0.042 0.013 0.406
O 0.542 0.006 0.639
O 0.009 0.734 0.270
O 0.564 0.626 0.832
O 0.062 0.394 0.212
O 0.083 0.674 0.860
O 0.582 0.345 0.183
O 0.883 0.216 0.032
O 0.315 0.485 0.969
O 0.814 0.535 0.075
O 0.383 0.803 0.011
O 0.938 0.376 0.431
O 0.431 0.345 0.553
O 0.931 0.674 0.491
O 0.438 0.644 0.613
O 0.127 0.084 0.743
O 0.626 0.936 0.301
K has 5 to 7 O at 2.58–3.07 Å; Cr has 4 O at 1.63–1.68 Å; Pd has 4 O at 1.99–2.07 Å.

The relaxation of S141 on the coarser k-mesh, printed by the script:
step   energy/eV  volume/Å³  force/(eV/Å)  pressure/GPa  cycles
   1  -391.70095    692.569        0.3962        -0.695      14
   2  -391.70308    678.804        0.4712        -0.397      17
   3   -391.7402    682.156        0.0284         0.096      15
   4  -391.74154    684.263        0.0759        -0.051      15
   5  -391.74354    683.323        0.0597        -0.109      14
   6  -391.74951     680.38        0.1161        -0.177      15
   7  -391.76045    677.452        0.1892        -0.256      17
   8   -391.7741    674.417        0.2733         -0.34      17
   9  -391.79039    671.362        0.3612        -0.425      17
  10  -391.80645    667.908         0.424        -0.432      13
  11  -391.82029    665.499        0.4755         -0.48      13
  12  -391.84123     660.82        0.4015        -0.265      16
  13   -391.8622    659.042        0.4382        -0.161      16
  14  -391.88902    658.279        0.2583         0.008      15
  15  -391.89621     661.69         0.463         0.217      14
  16   -391.9226    665.147        0.4552        -0.011      16
  17  -391.90918    663.251        0.5364        -0.585      15
  18  -391.94631    664.921        0.3567         0.063      14
  19  -391.95973    662.463        0.5607        -0.392      14
  20  -391.97275    663.593        0.2936        -0.253      14
  21  -391.97754    664.037        0.2332         0.045      14
  22  -391.98223    662.172        0.2341         0.101      16
  23  -391.98332    662.598        0.1664        -0.176      15
  24  -391.98832    662.576         0.113        -0.081      15
  25  -391.99016    662.133        0.0993         0.039      15
  26  -391.99213    662.115        0.0796         0.018      15
  27   -391.9909    662.883        0.2011        -0.129      15
  28  -391.99501    662.703        0.0692        -0.058      14
  29   -391.9938    663.171        0.1421         0.093      15
  30   -391.9985    663.543        0.1174         0.067      14
  31   -392.0043    664.508        0.2902        -0.149      15
  32  -392.01356    664.385        0.2519        -0.064      14
  33  -392.02839    664.717        0.2759        -0.132      15
  34  -392.04732    664.401        0.2886        -0.169      15
  35  -392.06602    664.222        0.4354        -0.257      15
  36  -392.08324    663.415        0.5291        -0.286      15
  37  -392.09824    663.046        0.6765        -0.338      15
  38  -392.10474    661.488        0.4437        -0.197      14
  39  -392.12286    661.838        0.6558        -0.011      15
  40  -392.13876    661.158        0.7555        -0.281      15
  41  -392.15527    661.606        0.4305        -0.191      14
  42  -392.15672    661.606        0.4308        -0.211      19
  43  -392.15199    648.452        0.4326         0.285      16
  44  -392.20414     658.43        0.3384        -0.205      14
  45  -392.23409    655.416        0.3967        -0.162      14
  46  -392.25787      652.1        0.4922         -0.18      14
  47  -392.28114    649.482        0.4056        -0.103      14
  48  -392.30201    646.275        0.4181        -0.265      14
  49  -392.32458    644.052        0.5838        -0.375      15
  50   -392.3478    641.098        0.3222        -0.186      13
  51   -392.3454    641.098        0.3252        -0.203      15
  52   -392.3313    628.353        0.3476         0.286      15
  53  -392.38592     639.13        0.2861         -0.15      14
  54  -392.41463    637.862        0.5713        -0.211      12
  55  -392.44034    635.747        0.3679        -0.131      13
  56  -392.45983    633.476        0.3433        -0.103      14
  57  -392.47643     631.54        0.2768        -0.113      13
  58  -392.49931    628.145        0.2986        -0.004      13
  59  -392.51761    625.013        0.4883        -0.082      15
  60  -392.53491    621.065        0.4625         0.048      14
  61  -392.54898    619.559        0.6375         0.007      15
  62    -392.556    619.901        0.6259        -0.053      14
  63  -392.54745    620.871        0.9084        -0.354      13
  64  -392.60651    619.507        0.3525         0.131      14
  65  -392.59726    615.362        1.1857        -0.581      14
  66  -392.61073    619.483        0.7352         0.132      13
  67  -392.64526    617.567        0.2978        -0.155      13
  68  -392.64364    618.446        0.5204        -0.473      13
  69  -392.66121    617.187        0.2452        -0.011      14
  70  -392.66282     615.88        0.6105        -0.066      13
  71  -392.68597    616.655        0.1614        -0.167      14
  72  -392.69086    614.104         0.768        -0.437      14
  73  -392.70285    612.808        0.3495        -0.061      15
  74  -392.72081    610.081        0.5183        -0.099      14
  75  -392.73485     607.67        0.7723        -0.246      14
  76  -392.75372    605.431        0.9738        -0.308      14
  77  -392.78181    603.231          1.06        -0.312      14
  78   -392.8124    600.894        1.0469        -0.261      14
  79  -392.84811    599.362         0.964        -0.176      13
  80   -392.8746     599.15        0.4871         0.248      14
  81  -392.91801     597.98        0.5498         0.272      13
  82  -392.86698    600.538        0.7285        -0.101      14
  83  -392.95168    602.107        0.5324        -0.055      15
  84  -392.96992    599.733        0.2511         0.026      14
  85  -392.98694    600.686         0.213         0.075      12
  86  -392.99616    601.118        0.1892         0.094      14
  87  -393.00103    601.987        0.1969         0.065      14
  88  -393.00217    603.095        0.3047        -0.151      14
  89  -393.00627    602.343        0.1746         0.031      14
  90  -393.00528    601.828        0.1785        -0.006      13
  91  -393.00747    601.852        0.0892        -0.006      15
  92  -393.00923    601.852        0.0879        -0.027      15
  93  -392.99065     589.89         0.099         0.477      15
  94  -393.01058    601.682         0.025        -0.007      14

VASP's OSZICAR for S141, on the final 4×3×2 k-mesh:
       N       E                     dE             d eps       ncg     rms          rms(c)
DAV:   1    -0.394417180413E+03   -0.39442E+03   -0.86107E+00 10280   0.354E+01    0.100E+01
DAV:   2    -0.396904461958E+03   -0.24873E+01   -0.66980E+00 10350   0.548E+01    0.195E+01
DAV:   3    -0.393002101149E+03    0.39024E+01   -0.30450E+00  9750   0.453E+01    0.244E+00
DAV:   4    -0.393021811785E+03   -0.19711E-01   -0.62709E-01 11180   0.524E+00    0.154E+00
DAV:   5    -0.393022133681E+03   -0.32190E-03   -0.79877E-02 10960   0.384E+00    0.122E+00
DAV:   6    -0.393011866005E+03    0.10268E-01   -0.17498E-02 10370   0.272E+00    0.614E-01
DAV:   7    -0.393010742179E+03    0.11238E-02   -0.55906E-03 10950   0.836E-01    0.266E-01
DAV:   8    -0.393010696076E+03    0.46103E-04   -0.11471E-03 10620   0.478E-01    0.174E-01
DAV:   9    -0.393010738632E+03   -0.42555E-04   -0.58192E-04  9510   0.471E-01    0.140E-01
DAV:  10    -0.393010616050E+03    0.12258E-03   -0.21857E-04  9950   0.299E-01    0.627E-02
DAV:  11    -0.393010594599E+03    0.21451E-04   -0.11239E-04  8560   0.828E-02    0.266E-02
DAV:  12    -0.393010582387E+03    0.12212E-04   -0.94206E-06  4340   0.593E-02    0.158E-02
DAV:  13    -0.393010580291E+03    0.20955E-05   -0.96261E-06  3920   0.441E-02
   1 F= -.39301058E+03 E0= -.39301058E+03  d E =-.352320E-12

S12, as DFT relaxed it:
P-1; a 5.522, b 8.273, c 13.516, α 101.6, β 95.5, γ 93.4
K 2i 0.256 0.850 0.494
K 2i 0.790 0.645 0.650
K 2i 0.744 0.833 0.951
K 2i 0.288 0.781 0.191
Cr 2i 0.240 0.922 0.781
Cr 2i 0.707 0.633 0.399
Pd 1c 0.000 0.500 0.000
Pd 1e 0.500 0.500 0.000
Pd 2i 0.210 0.533 0.824
O 2i 0.673 0.000 0.312
O 2i 0.274 0.718 0.752
O 2i 0.048 0.055 0.205
O 2i 0.414 0.008 0.884
O 2i 0.569 0.361 0.654
O 2i 0.097 0.373 0.690
O 2i 0.723 0.470 0.448
O 2i 0.773 0.798 0.491
O 2i 0.790 0.641 0.092
O 2i 0.260 0.666 0.968
K has 5 to 7 O at 2.60–3.14 Å; Cr has 4 O at 1.63–1.68 Å; Pd has 4 O at 2.00–2.07 Å.

The relaxation of S12 on the coarser k-mesh, printed by the script:
step   energy/eV  volume/Å³  force/(eV/Å)  pressure/GPa  cycles
   1  -392.73868    606.412        0.3729        -0.841      13
   2  -392.74058    594.362         0.378          -0.3      14
   3  -392.77391    598.356        0.0296          0.14      13
   4   -392.7746    600.153        0.0223        -0.036      15

VASP's OSZICAR for S12, on the final 4×3×2 k-mesh:
       N       E                     dE             d eps       ncg     rms          rms(c)
DAV:   1    -0.393375605094E+03   -0.39338E+03   -0.73427E+00 10072   0.249E+01    0.683E+00
DAV:   2    -0.394289928940E+03   -0.91432E+00   -0.31710E+00 10512   0.387E+01    0.119E+01
DAV:   3    -0.392773775934E+03    0.15162E+01   -0.11782E+00 10072   0.275E+01    0.226E+00
DAV:   4    -0.392774101433E+03   -0.32550E-03   -0.21721E-01 11288   0.341E+00    0.126E+00
DAV:   5    -0.392775694030E+03   -0.15926E-02   -0.27770E-02 10920   0.135E+00    0.529E-01
DAV:   6    -0.392776601301E+03   -0.90727E-03   -0.51466E-03 10928   0.118E+00    0.376E-01
DAV:   7    -0.392775661924E+03    0.93938E-03   -0.23473E-03  9584   0.112E+00    0.222E-01
DAV:   8    -0.392775460344E+03    0.20158E-03   -0.54808E-04 10200   0.378E-01    0.994E-02
DAV:   9    -0.392775464767E+03   -0.44230E-05   -0.21724E-04  8976   0.145E-01    0.295E-02
DAV:  10    -0.392775448230E+03    0.16537E-04   -0.16519E-05  4592   0.818E-02    0.139E-02
DAV:  11    -0.392775447655E+03    0.57487E-06   -0.31590E-05  5624   0.473E-02
   1 F= -.39277545E+03 E0= -.39277545E+03  d E =-.165663E-25

S13, as DFT relaxed it:
P21; a 8.642, b 5.410, c 13.708, α 90.0, β 99.8, γ 90.0
K 2a 0.988 0.436 0.897
K 2a 0.598 0.170 0.122
K 2a 0.821 0.084 0.441
K 2a 0.773 0.653 0.676
Cr 2a 0.917 0.552 0.283
Cr 2a 0.637 0.174 0.881
Pd 2a 0.500 0.847 0.494
Pd 2a 0.543 0.542 0.330
O 2a 0.006 0.937 0.808
O 2a 0.728 0.462 0.266
O 2a 0.993 0.940 0.612
O 2a 0.391 0.453 0.207
O 2a 0.323 0.937 0.168
O 2a 0.783 0.101 0.969
O 2a 0.523 0.700 0.073
O 2a 0.629 0.089 0.590
O 2a 0.663 0.593 0.469
O 2a 0.931 0.855 0.282
K has 6 or 7 O at 2.62–3.15 Å; Cr has 4 O at 1.63–1.68 Å; Pd has 4 O at 2.00–2.07 Å.

The relaxation of S13 on the coarser k-mesh, printed by the script:
step   energy/eV  volume/Å³  force/(eV/Å)  pressure/GPa  cycles
   1  -392.62126    639.155        0.3838        -0.754      15
   2  -392.62711    626.452        0.3719        -0.308      15
   3  -392.65979    629.208        0.0261         0.098      14
   4    -392.661    631.604        0.0231        -0.056      15

VASP's OSZICAR for S13, on the final 4×3×2 k-mesh:
       N       E                     dE             d eps       ncg     rms          rms(c)
DAV:   1    -0.404755415765E+03   -0.40476E+03   -0.20361E+01  8936   0.848E+01    0.263E+01
DAV:   2    -0.420725333898E+03   -0.15970E+02   -0.43865E+01  8928   0.137E+02    0.589E+01
DAV:   3    -0.393021100821E+03    0.27704E+02   -0.28274E+01  8320   0.137E+02    0.772E+00
DAV:   4    -0.393357971936E+03   -0.33687E+00   -0.78056E+00  9216   0.188E+01    0.602E+00
DAV:   5    -0.393085960900E+03    0.27201E+00   -0.87643E-01  9376   0.105E+01    0.444E+00
DAV:   6    -0.392855880469E+03    0.23008E+00   -0.21466E-01  9088   0.693E+00    0.286E+00
DAV:   7    -0.392715689829E+03    0.14019E+00   -0.18443E-01  9104   0.547E+00    0.143E+00
DAV:   8    -0.392686992337E+03    0.28697E-01   -0.69353E-02  9496   0.235E+00    0.117E+00
DAV:   9    -0.392671751375E+03    0.15241E-01   -0.17149E-02  9232   0.149E+00    0.744E-01
DAV:  10    -0.392661333587E+03    0.10418E-01   -0.12270E-02  9184   0.150E+00    0.264E-01
DAV:  11    -0.392662040994E+03   -0.70741E-03   -0.13836E-02  9216   0.681E-01    0.327E-01
DAV:  12    -0.392661914179E+03    0.12682E-03   -0.10679E-03  8920   0.241E-01    0.218E-01
DAV:  13    -0.392661804820E+03    0.10936E-03   -0.39372E-04  8616   0.205E-01    0.971E-02
DAV:  14    -0.392661814892E+03   -0.10072E-04   -0.13741E-04  6768   0.109E-01    0.707E-02
DAV:  15    -0.392661807268E+03    0.76242E-05   -0.77541E-06  3720   0.757E-02
   1 F= -.39266181E+03 E0= -.39266181E+03  d E =-.971336E-13

S15, as DFT relaxed it:
P-1; a 5.644, b 9.964, c 12.260, α 73.5, β 89.5, γ 77.2
K 2i 0.863 0.344 0.552
K 2i 0.471 0.037 0.661
K 2i 0.970 0.248 0.228
K 2i 0.534 0.816 0.028
Cr 2i 0.040 0.920 0.196
Cr 2i 0.619 0.689 0.582
Pd 1e 0.500 0.500 0.000
Pd 1c 0.000 0.500 0.000
Pd 2i 0.210 0.564 0.172
O 2i 0.983 0.059 0.675
O 2i 0.174 0.748 0.212
O 2i 0.788 0.976 0.873
O 2i 0.767 0.964 0.136
O 2i 0.184 0.456 0.335
O 2i 0.618 0.670 0.454
O 2i 0.285 0.167 0.422
O 2i 0.346 0.702 0.626
O 2i 0.712 0.609 0.887
O 2i 0.195 0.651 0.003
K has 6 or 7 O at 2.58–3.12 Å; Cr has 4 O at 1.62–1.68 Å; Pd has 4 O at 1.99–2.06 Å.

The relaxation of S15 on the coarser k-mesh, printed by the script:
step   energy/eV  volume/Å³  force/(eV/Å)  pressure/GPa  cycles
   1  -392.52384    653.774        0.3918        -0.747      27
   2  -392.53269    640.778        0.4144        -0.287      15
   3  -392.56984     642.03        0.0696          0.07      12
   4  -392.57191    643.656        0.0357        -0.001      13

VASP's OSZICAR for S15, on the final 4×3×2 k-mesh:
       N       E                     dE             d eps       ncg     rms          rms(c)
DAV:   1    -0.397852042785E+03   -0.39785E+03   -0.13235E+01 10504   0.578E+01    0.178E+01
DAV:   2    -0.404476068686E+03   -0.66240E+01   -0.19682E+01 10392   0.919E+01    0.397E+01
DAV:   3    -0.392789045750E+03    0.11687E+02   -0.21022E+01  9776   0.886E+01    0.563E+00
DAV:   4    -0.392939884050E+03   -0.15084E+00   -0.30575E+00 10744   0.119E+01    0.435E+00
DAV:   5    -0.392791834954E+03    0.14805E+00   -0.38684E-01 10752   0.756E+00    0.323E+00
DAV:   6    -0.392653958392E+03    0.13788E+00   -0.12630E-01 10832   0.592E+00    0.177E+00
DAV:   7    -0.392598474164E+03    0.55484E-01   -0.86619E-02 10960   0.342E+00    0.939E-01
DAV:   8    -0.392587173920E+03    0.11300E-01   -0.26037E-02 11192   0.153E+00    0.806E-01
DAV:   9    -0.392575423294E+03    0.11751E-01   -0.86427E-03 10592   0.132E+00    0.325E-01
DAV:  10    -0.392573214611E+03    0.22087E-02   -0.10517E-02 10168   0.748E-01    0.226E-01
DAV:  11    -0.392572729057E+03    0.48555E-03   -0.29839E-03 10528   0.397E-01    0.138E-01
DAV:  12    -0.392572660253E+03    0.68804E-04   -0.59927E-04  9592   0.180E-01    0.105E-01
DAV:  13    -0.392572407536E+03    0.25272E-03   -0.35456E-04  9600   0.295E-01    0.311E-02
DAV:  14    -0.392572422008E+03   -0.14472E-04   -0.29741E-04  8824   0.835E-02    0.198E-02
DAV:  15    -0.392572421686E+03    0.32205E-06   -0.87748E-06  4256   0.487E-02
   1 F= -.39257242E+03 E0= -.39257242E+03  d E =-.659442E-40

S16, as DFT relaxed it:
P-1; a 5.782, b 9.505, c 11.171, α 98.3, β 97.4, γ 97.9
K 2i 0.580 0.475 0.840
K 2i 0.239 0.056 0.121
K 2i 0.046 0.697 0.268
K 2i 0.270 0.175 0.485
Cr 2i 0.730 0.961 0.260
Cr 2i 0.167 0.671 0.917
Pd 1g 0.000 0.500 0.500
Pd 1h 0.500 0.500 0.500
Pd 2i 0.667 0.301 0.337
O 2i 0.799 0.241 0.945
O 2i 0.735 0.978 0.118
O 2i 0.590 0.086 0.332
O 2i 0.997 0.026 0.671
O 2i 0.593 0.802 0.270
O 2i 0.603 0.269 0.153
O 2i 0.080 0.311 0.162
O 2i 0.180 0.501 0.921
O 2i 0.276 0.480 0.628
O 2i 0.721 0.351 0.521
K has 4 to 8 O at 2.57–3.18 Å; Cr has 4 O at 1.61–1.70 Å; Pd has 4 O at 2.01–2.06 Å.

The relaxation of S16 on the coarser k-mesh, printed by the script:
step   energy/eV  volume/Å³  force/(eV/Å)  pressure/GPa  cycles
   1  -392.61973    600.416        0.4199        -0.823      14
   2  -392.61688     588.48         0.445        -0.191      15
   3  -392.65614    593.986        0.0434          0.12      13
   4  -392.65689    594.774        0.0118         0.013      14

VASP's OSZICAR for S16, on the final 4×3×2 k-mesh:
       N       E                     dE             d eps       ncg     rms          rms(c)
DAV:   1    -0.397962128472E+03   -0.39796E+03   -0.13128E+01 10536   0.586E+01    0.188E+01
DAV:   2    -0.406778900841E+03   -0.88168E+01   -0.22996E+01 10320   0.102E+02    0.401E+01
DAV:   3    -0.392682696717E+03    0.14096E+02   -0.16695E+01  9616   0.940E+01    0.460E+00
DAV:   4    -0.392804640513E+03   -0.12194E+00   -0.30002E+00 10848   0.999E+00    0.329E+00
DAV:   5    -0.392706876661E+03    0.97764E-01   -0.29540E-01 10512   0.579E+00    0.188E+00
DAV:   6    -0.392676161292E+03    0.30715E-01   -0.65792E-02 10520   0.400E+00    0.120E+00
DAV:   7    -0.392661851335E+03    0.14310E-01   -0.28992E-02 11016   0.231E+00    0.608E-01
DAV:   8    -0.392660752650E+03    0.10987E-02   -0.13332E-02 10896   0.102E+00    0.424E-01
DAV:   9    -0.392660565623E+03    0.18703E-03   -0.43394E-03  9856   0.547E-01    0.221E-01
DAV:  10    -0.392660513663E+03    0.51960E-04   -0.54700E-04  9632   0.190E-01    0.124E-01
DAV:  11    -0.392660502462E+03    0.11202E-04   -0.22491E-04  8976   0.125E-01    0.656E-02
DAV:  12    -0.392660498003E+03    0.44582E-05   -0.31437E-05  5312   0.999E-02
   1 F= -.39266050E+03 E0= -.39266050E+03  d E =-.262690E-70

S17, as DFT relaxed it:
P1; a 5.472, b 9.279, c 12.533, α 69.4, β 88.3, γ 88.3
K 0.498 0.494 0.413
K 0.962 0.858 0.417
K 0.439 0.045 0.564
K 0.989 0.399 0.666
K 0.399 0.799 0.907
K 0.962 0.650 0.157
K 0.442 0.242 0.839
K 0.909 0.109 0.068
Cr 0.873 0.029 0.773
Cr 0.389 0.886 0.208
Cr 0.003 0.286 0.388
Cr 0.517 0.667 0.618
Pd 0.654 0.448 0.999
Pd 0.155 0.452 0.990
Pd 0.875 0.647 0.801
Pd 0.360 0.261 0.190
O 0.470 0.774 0.485
O 0.710 0.170 0.688
O 0.815 0.873 0.742
O 0.307 0.919 0.077
O 0.165 0.071 0.757
O 0.291 0.033 0.249
O 0.823 0.671 0.635
O 0.298 0.273 0.347
O 0.360 0.738 0.700
O 0.913 0.115 0.469
O 0.996 0.404 0.460
O 0.826 0.359 0.280
O 0.686 0.859 0.220
O 0.446 0.487 0.640
O 0.387 0.491 0.102
O 0.899 0.623 0.964
O 0.412 0.275 0.029
O 0.907 0.412 0.883
O 0.782 0.003 0.904
O 0.247 0.733 0.289
K has 5 to 8 O at 2.50–3.16 Å; Cr has 4 O at 1.62–1.70 Å; Pd has 4 O at 1.98–2.08 Å.

The relaxation of S17 on the coarser k-mesh, printed by the script:
step   energy/eV  volume/Å³  force/(eV/Å)  pressure/GPa  cycles
   1  -392.59143    602.266        0.3694        -0.806      15
   2  -392.59123    590.297        0.3564        -0.259      16
   3  -392.62436    593.948        0.0625          0.13      15
   4  -392.62643    594.992        0.0728         0.025      16
   5  -392.62798    595.372        0.0107         0.012      14

VASP's OSZICAR for S17, on the final 4×3×2 k-mesh:
       N       E                     dE             d eps       ncg     rms          rms(c)
DAV:   1    -0.393259189407E+03   -0.39326E+03   -0.74518E+00 10312   0.271E+01    0.706E+00
DAV:   2    -0.394326248608E+03   -0.10671E+01   -0.33394E+00 10704   0.401E+01    0.136E+01
DAV:   3    -0.392655628971E+03    0.16706E+01   -0.19422E+00  9952   0.303E+01    0.278E+00
DAV:   4    -0.392639669247E+03    0.15960E-01   -0.25452E-01 10840   0.526E+00    0.171E+00
DAV:   5    -0.392644070820E+03   -0.44016E-02   -0.88387E-02 10504   0.422E+00    0.139E+00
DAV:   6    -0.392630538963E+03    0.13532E-01   -0.34312E-02 10720   0.365E+00    0.589E-01
DAV:   7    -0.392629858672E+03    0.68029E-03   -0.79061E-03 10888   0.954E-01    0.409E-01
DAV:   8    -0.392629745036E+03    0.11364E-03   -0.16120E-03 11008   0.559E-01    0.227E-01
DAV:   9    -0.392629922232E+03   -0.17720E-03   -0.13091E-03  9664   0.690E-01    0.198E-01
DAV:  10    -0.392629527808E+03    0.39442E-03   -0.47353E-04  9608   0.457E-01    0.443E-02
DAV:  11    -0.392629524173E+03    0.36350E-05   -0.79185E-05  7952   0.110E-01
   1 F= -.39262952E+03 E0= -.39262952E+03  d E =-.489465E-14

S20, as DFT relaxed it:
P1; a 5.607, b 8.670, c 12.750, α 72.2, β 86.8, γ 88.9
K 0.365 0.175 0.005
K 0.953 0.338 0.785
K 0.320 0.677 0.965
K 0.795 0.802 0.130
K 0.387 0.362 0.273
K 0.019 0.519 0.456
K 0.529 0.816 0.462
K 0.983 0.785 0.697
Cr 0.912 0.386 0.087
Cr 0.469 0.532 0.692
Cr 0.745 0.975 0.867
Cr 0.288 0.843 0.238
Pd 0.666 0.136 0.501
Pd 0.165 0.131 0.505
Pd 0.955 0.079 0.326
Pd 0.416 0.161 0.687
O 0.723 0.565 0.619
O 0.041 0.421 0.964
O 0.002 0.202 0.164
O 0.440 0.333 0.764
O 0.008 0.519 0.143
O 0.466 0.633 0.779
O 0.401 0.667 0.307
O 0.452 0.997 0.839
O 0.013 0.861 0.295
O 0.915 0.048 0.756
O 0.798 0.074 0.954
O 0.465 0.985 0.243
O 0.804 0.783 0.923
O 0.273 0.851 0.109
O 0.404 0.294 0.524
O 0.928 0.265 0.392
O 0.409 0.996 0.606
O 0.921 0.969 0.489
O 0.620 0.397 0.082
O 0.246 0.591 0.612
K has 5 to 8 O at 2.60–3.08 Å; Cr has 4 O at 1.61–1.69 Å; Pd has 4 O at 2.00–2.08 Å.

The relaxation of S20 on the coarser k-mesh, printed by the script:
step   energy/eV  volume/Å³  force/(eV/Å)  pressure/GPa  cycles
   1  -392.61536    601.602        0.3772        -0.856      14
   2  -392.62508    589.648        0.3682        -0.465      16
   3  -392.65879    589.942        0.0835         0.158      14
   4  -392.66064    592.984        0.0583        -0.062      15
   5  -392.66228     591.47        0.0765         -0.09      14
   6  -392.66208    589.506        0.0177        -0.035      14
   7  -392.66021    587.139        0.1093         0.063      16
   8  -392.66231    589.233        0.0271          0.11      13

VASP's OSZICAR for S20, on the final 4×3×2 k-mesh:
       N       E                     dE             d eps       ncg     rms          rms(c)
DAV:   1    -0.393823882068E+03   -0.39382E+03   -0.79040E+00 10064   0.371E+01    0.884E+00
DAV:   2    -0.396022654030E+03   -0.21988E+01   -0.59726E+00 10536   0.542E+01    0.203E+01
DAV:   3    -0.392793817665E+03    0.32288E+01   -0.81712E+00  9832   0.427E+01    0.385E+00
DAV:   4    -0.392731366975E+03    0.62451E-01   -0.63419E-01 10792   0.817E+00    0.228E+00
DAV:   5    -0.392694930790E+03    0.36436E-01   -0.11981E-01 10824   0.488E+00    0.169E+00
DAV:   6    -0.392665998054E+03    0.28933E-01   -0.58136E-02 10720   0.359E+00    0.762E-01
DAV:   7    -0.392664401307E+03    0.15967E-02   -0.22216E-02 11008   0.112E+00    0.605E-01
DAV:   8    -0.392663902594E+03    0.49871E-03   -0.48676E-03 10272   0.805E-01    0.466E-01
DAV:   9    -0.392663723806E+03    0.17879E-03   -0.30701E-03 10456   0.106E+00    0.327E-01
DAV:  10    -0.392662769038E+03    0.95477E-03   -0.13849E-03 10512   0.658E-01    0.733E-02
DAV:  11    -0.392662782656E+03   -0.13618E-04   -0.45284E-04 10032   0.198E-01    0.513E-02
DAV:  12    -0.392662786319E+03   -0.36631E-05   -0.89050E-05  7912   0.776E-02
   1 F= -.39266279E+03 E0= -.39266279E+03  d E =-.584869E-13
